# A set of vacancies for S248: BaZn3Au5

Its self-consistent runs, the preliminary ones and those for corrections included. Energies and band edges depend on the cutoff and k-points, and different programs and functionals share no zero
| Program | Functional | Cutoff (eV) | Cell | Å³/atom | k-points | Energy (eV) | Pressure (GPa) | Largest force (eV/Å) |
| --- | --- | --- | --- | --- | --- | --- | --- | --- |
| Our DFT code | r2scan+rvv10 | 500 | Ba2Au10Zn6 | 20.176 | 14 | −163484.26182 | −0.316 | 0.0560 |
| Our DFT code | r2scan+rvv10 | 500 | Ba2Au10Zn6 | 20.105 | 58 | −163484.18229 | −0.009 | 0.0032 |
| Our DFT code | r2scan+rvv10 | 500 | Ba2Au10Zn6 | 20.105 | 136 | −163484.18092 | 0.016 | 0.0252 |
| Our DFT code | r2scan+rvv10 | 500 | Ba5Au30Zn18 | 20.485 | 10 | −484485.91203 | −1.085 | 0.0070 |
| Our DFT code | r2scan+rvv10 | 500 | Ba5Au30Zn18 | 20.485 | 10 | −484486.30661 | −3.155 | 0.0140 |
| Our DFT code | r2scan+rvv10 | 500 | Ba2Au10Zn6 | 20.105 | 218 | −163484.18096 | 0.015 | 0.0267 |
| Our DFT code | r2scan+rvv10 | 500 | Ba2Au10Zn6 | 20.105 | 71 | −163484.19056 |  |  |
| Our DFT code | r2scan+rvv10 | 500 | Ba2Au10Zn6 | 20.105 | 28 | −163484.15460 | 0.026 | 0.0583 |
| Our DFT code | r2scan+rvv10 | 500 | Ba5Au30Zn18 | 20.485 | 74 | −484486.30976 | −3.164 | 0.0428 |
| Our DFT code | r2scan+rvv10 | 500 | Ba6Au30Zn18 | 20.105 | 10 | −490452.46950 | 0.046 | 0.0203 |
| Our DFT code | r2scan+rvv10 | 500 | Ba6Au30Zn18 | 20.105 | 74 | −490452.53976 | 0.036 | 0.0602 |
| Our DFT code | r2scan+rvv10 | 500 | Ba6Au29Zn18 | 20.485 | 10 | −477290.99070 | −1.395 | 0.0116 |
| Our DFT code | r2scan+rvv10 | 500 | Ba6Au29Zn18 | 20.485 | 10 | −477291.20144 | −1.178 | 0.0094 |
| Our DFT code | r2scan+rvv10 | 500 | Ba6Au29Zn18 | 20.485 | 10 | −477290.91801 | −1.444 | 0.0209 |
| Our DFT code | r2scan+rvv10 | 500 | Ba6Au29Zn18 | 20.485 | 74 | −477291.25506 | −1.186 | 0.0555 |
| Our DFT code | r2scan+rvv10 | 500 | Ba6Au30Zn18 | 20.105 | 10 | −490452.47013 | 0.046 | 0.0168 |
| Our DFT code | r2scan+rvv10 | 500 | Ba6Au30Zn18 | 20.105 | 74 | −490452.53997 | 0.035 | 0.0559 |
| Our DFT code | r2scan+rvv10 | 500 | Ba6Au30Zn17 | 20.485 | 10 | −487127.13080 | −0.878 | 0.0111 |
| Our DFT code | r2scan+rvv10 | 500 | Ba6Au30Zn17 | 20.485 | 10 | −487126.90973 | −0.708 | 0.0099 |
| Our DFT code | r2scan+rvv10 | 500 | Ba6Au30Zn17 | 20.485 | 10 | −487127.08101 | −0.801 | 0.0008 |
| Our DFT code | r2scan+rvv10 | 500 | Ba6Au30Zn17 | 20.485 | 74 | −487127.20361 | −0.888 | 0.0477 |
| Our DFT code | r2scan+rvv10 | 500 | Ba6Au30Zn17 | 20.485 | 74 | −487127.14906 | −0.816 | 0.0472 |
| Our DFT code | r2scan+rvv10 | 500 | Ba6Au30Zn18 | 20.105 | 10 | −490452.47025 | 0.048 | 0.0096 |
| Our DFT code | r2scan+rvv10 | 500 | Ba6Au30Zn18 | 20.105 | 74 | −490452.54013 | 0.038 | 0.0507 |
